# A shear to the peak of the stress for S1: CaNi5Sn3

Its self-consistent runs, the preliminary ones and those for corrections included. Energies and band edges depend on the cutoff and k-points, and different programs and functionals share no zero
| Program | Functional | Cutoff (eV) | Cell | Å³/atom | k-points | Energy (eV) | Pressure (GPa) | Largest force (eV/Å) |
| --- | --- | --- | --- | --- | --- | --- | --- | --- |
| Our DFT code | r2scan+rvv10 | 500 | Ca2Ni10Sn6 | 16.221 | 25 | −98310.60580 | 0.002 | 0.0032 |
| Our DFT code | r2scan+rvv10 | 500 | Ca2Ni10Sn6 | 16.221 | 49 | −98310.61241 | 0.008 | 0.0157 |
| Our DFT code | r2scan+rvv10 | 500 | Ca2Ni10Sn6 | 16.221 | 72 | −98310.61007 | 0.006 | 0.0007 |
| Our DFT code | r2scan+rvv10 | 500 | Ca2Ni10Sn6 | 16.383 | 72 | −98310.59197 | −1.140 | 0.0010 |
| Our DFT code | r2scan+rvv10 | 500 | Ca2Ni10Sn6 | 16.383 | 72 | −98310.59374 | −1.154 | 0.0012 |
| Our DFT code | r2scan+rvv10 | 500 | Ca2Ni10Sn6 | 16.383 | 72 | −98310.59235 | −1.140 | 0.0014 |
| Our DFT code | r2scan+rvv10 | 500 | Ca2Ni10Sn6 | 16.221 | 72 | −98310.61015 | 0.000 | 0.0003 |
| Our DFT code | r2scan+rvv10 | 500 | Ca2Ni10Sn6 | 16.223 | 72 | −98310.49372 | 0.119 | 0.0002 |
| Our DFT code | r2scan+rvv10 | 500 | Ca2Ni10Sn6 | 16.241 | 72 | −98310.49637 | −0.009 | 0.0012 |
| Our DFT code | r2scan+rvv10 | 500 | Ca2Ni10Sn6 | 16.266 | 72 | −98310.13775 | 0.218 | 0.0006 |
| Our DFT code | r2scan+rvv10 | 500 | Ca2Ni10Sn6 | 16.296 | 72 | −98310.14242 | −0.002 | 0.0013 |
| Our DFT code | r2scan+rvv10 | 500 | Ca2Ni10Sn6 | 16.351 | 72 | −98309.58941 | 0.269 | 0.0027 |
| Our DFT code | r2scan+rvv10 | 500 | Ca2Ni10Sn6 | 16.387 | 72 | −98309.59897 | 0.012 | 0.0090 |
| Our DFT code | r2scan+rvv10 | 500 | Ca2Ni10Sn6 | 16.477 | 72 | −98308.93075 | 0.244 | 0.0075 |
| Our DFT code | r2scan+rvv10 | 500 | Ca2Ni10Sn6 | 16.511 | 72 | −98308.94177 | 0.006 | 0.0024 |
| Our DFT code | r2scan+rvv10 | 500 | Ca2Ni10Sn6 | 16.631 | 72 | −98308.27738 | 0.451 | 0.0040 |
| Our DFT code | r2scan+rvv10 | 500 | Ca2Ni10Sn6 | 16.691 | 72 | −98308.29333 | 0.201 | 0.0055 |
| Our DFT code | r2scan+rvv10 | 500 | Ca2Ni10Sn6 | 16.745 | 72 | −98308.29830 | −0.012 | 0.0036 |
| Our DFT code | r2scan+rvv10 | 500 | Ca2Ni10Sn6 | 16.449 | 72 | −98309.27835 | −0.026 | 0.0024 |
| Our DFT code | r2scan+rvv10 | 500 | Ca2Ni10Sn6 | 16.629 | 72 | −98308.60470 | −0.199 | 0.0080 |
| Our DFT code | r2scan+rvv10 | 500 | Ca2Ni10Sn6 | 16.602 | 72 | −98308.60433 | −0.054 | 0.0061 |
| Our DFT code | r2scan+rvv10 | 500 | Ca2Ni10Sn6 | 16.591 | 72 | −98308.60597 | −0.001 | 0.0076 |
| Our DFT code | r2scan+rvv10 | 500 | Ca2Ni10Sn6 | 16.480 | 72 | −98309.11093 | −0.020 | 0.0086 |
